# Inelastic neutron scattering: Se4Si3Cl4, polymorph S6

The nominal charges in Se4Si3Cl4 are Se +4, Si -4 and Cl -1.

Inelastic neutron scattering of polymorph S6: peaks of a powder's coherent one-phonon spectrum at 20 K, from the learned potential's phonons, averaged over Q from 2 to 10 1/Å
A peak is a bin, 1.05 meV wide, that stands over three combined standard errors above the dip between it and any higher one. The search starts after the first bin that lies wholly above 0.1 THz, and at most the ten highest are listed.
| Energy (meV) | THz | S (fm² per meV and atom) | Standard error of S over ten batches of directions |
| --- | --- | --- | --- |
| 5.8 | 1.39 | 1.2817 | ±0.0136 |
| 12.1 | 2.91 | 0.1239 | ±0.0023 |
| 14.1 | 3.42 | 0.0855 | ±0.0032 |
| 19.4 | 4.69 | 0.2735 | ±0.0030 |
| 27.8 | 6.71 | 0.2702 | ±0.0039 |
| 29.9 | 7.22 | 0.0289 | ±0.0006 |
| 45.6 | 11.02 | 0.0172 | ±0.0008 |
| 48.7 | 11.78 | 0.0261 | ±0.0006 |
| 52.9 | 12.80 | 0.0936 | ±0.0008 |
| 76.0 | 18.37 | 0.0328 | ±0.0007 |

Limits and warnings
The bars cover the sampling alone. Incoherent scattering, absorption, scattering by several phonons and the modes' widths are left out, as is which Q and E an instrument can reach.
With the force constants interpolated between the supercell's own wave vectors, S6 has imaginary modes down to 0.06i THz, which are left out of any sum that meets them. At q = (−1/31, −2/31, −3/31) in the conventional cell's reciprocal axes, interpolation gives 0.06i THz, and a supercell that holds that wave vector gives 0.12 THz. So that mode is an artefact of the interpolation.
In S6 46% of the rms force at 600 K isn't harmonic, so its values at that temperature and above are rough.
For Cl in S6 51% of the rms force isn't harmonic at 300 K, so that element's motion is rough from there.
No separate long-range electric term is added to the phonons, so the splitting of longitudinal from transverse optical modes is missing at Γ and rough near it.

Wall time and hardware
The phonons, the pair distributions and the neutron spectra together, in the learned potential, for S6 (22 atoms in the cell): 17 s on one H100 and 20 CPU cores, both shared with up to five other calculations.
